# A pull to the peak of the stress for S1: HgXe2F6

Its self-consistent runs, the preliminary ones and those for corrections included. Energies and band edges depend on the cutoff and k-points, and different programs and functionals share no zero. A gap that is reported also takes in k-points off these meshes
| Program | Functional | Cutoff (eV) | Cell | Å³/atom | k-points | Energy (eV) | Band edges on its mesh (eV) | Pressure (GPa) | Largest force (eV/Å) |
| --- | --- | --- | --- | --- | --- | --- | --- | --- | --- |
| Our DFT code | r2scan+rvv10 | 500 | Hg6Xe12F36 | 18.033 | 12 | −176971.44848 | 3.2210 4.9216 | −0.000 | 0.0007 |
| Our DFT code | r2scan+rvv10 | 500 | Hg6Xe12F36 | 18.033 | 27 | −176971.44842 | 3.2298 4.9216 | −0.000 | 0.0007 |
| Our DFT code | r2scan+rvv10 | 500 | Hg6Xe12F36 | 18.111 | 15 | −176971.44369 | 3.1928 4.9754 | −0.018 | 0.0006 |
| Our DFT code | r2scan+rvv10 | 500 | Hg6Xe12F36 | 18.293 | 15 | −176971.43442 | 3.0844 4.9075 | −0.211 | 0.0007 |
| Our DFT code | r2scan+rvv10 | 500 | Hg6Xe12F36 | 18.293 | 15 | −176971.43053 | 3.0894 4.9063 | −0.296 | 0.0009 |
| Our DFT code | r2scan+rvv10 | 500 | Hg6Xe12F36 | 18.110 | 15 | −176971.43677 | 3.1961 4.9750 | −0.029 | 0.0003 |
| Our DFT code | r2scan+rvv10 | 500 | Hg6Xe12F36 | 18.128 | 15 | −176971.44394 | 3.1834 4.9680 | −0.050 | 0.0016 |
| Our DFT code | r2scan+rvv10 | 500 | Hg6Xe12F36 | 18.405 | 15 | −176971.37496 | 3.0560 5.0455 | −0.216 | 0.0008 |
| Our DFT code | r2scan+rvv10 | 500 | Hg6Xe12F36 | 18.408 | 15 | −176971.37514 | 3.0540 5.0448 | −0.211 | 0.0004 |
| Our DFT code | r2scan+rvv10 | 500 | Hg6Xe12F36 | 18.760 | 15 | −176971.15132 | 2.8513 5.0566 | −0.398 | 0.0005 |
| Our DFT code | r2scan+rvv10 | 500 | Hg6Xe12F36 | 18.787 | 15 | −176971.15186 | 2.8339 5.0446 | −0.421 | 0.0006 |
| Our DFT code | r2scan+rvv10 | 500 | Hg6Xe12F36 | 19.146 | 15 | −176970.79192 | 2.5987 4.9922 | −0.563 | 0.0004 |
| Our DFT code | r2scan+rvv10 | 500 | Hg6Xe12F36 | 19.192 | 15 | −176970.79264 | 2.5711 4.9718 | −0.604 | 0.0010 |
| Our DFT code | r2scan+rvv10 | 500 | Hg6Xe12F36 | 19.577 | 15 | −176970.32752 | 2.2974 4.8701 | −0.739 | 0.0003 |
| Our DFT code | r2scan+rvv10 | 500 | Hg6Xe12F36 | 19.587 | 15 | −176970.32780 | 2.2918 4.8678 | −0.742 | 0.0009 |
| Our DFT code | r2scan+rvv10 | 500 | Hg6Xe12F36 | 19.964 | 15 | −176969.80014 | 2.0029 4.7410 | −0.913 | 0.0003 |
| Our DFT code | r2scan+rvv10 | 500 | Hg6Xe12F36 | 19.865 | 15 | −176969.80481 | 2.0564 4.7894 | −0.841 | 0.0002 |
| Our DFT code | r2scan+rvv10 | 500 | Hg6Xe12F36 | 19.755 | 15 | −176969.80622 | 2.1162 4.8408 | −0.764 | 0.0001 |
| Our DFT code | r2scan+rvv10 | 500 | Hg6Xe12F36 | 19.897 | 15 | −176969.32537 | 1.9513 4.8027 | −0.803 | 0.0003 |
| Our DFT code | r2scan+rvv10 | 500 | Hg6Xe12F36 | 19.788 | 15 | −176969.32622 | 2.0109 4.8538 | −0.718 | 0.0008 |
| Our DFT code | r2scan+rvv10 | 500 | Hg6Xe12F36 | 19.816 | 15 | −176969.32633 | 1.9953 4.8415 | −0.740 | 0.0003 |
| Our DFT code | r2scan+rvv10 | 500 | Hg6Xe12F36 | 19.675 | 15 | −176970.06732 | 2.2059 4.8565 | −0.725 | 0.0001 |
| Our DFT code | r2scan+rvv10 | 500 | Hg6Xe12F36 | 19.722 | 15 | −176970.06813 | 2.1790 4.8337 | −0.762 | 0.0004 |
| Our DFT code | r2scan+rvv10 | 500 | Hg6Xe12F36 | 19.753 | 15 | −176970.06825 | 2.1614 4.8193 | −0.790 | 0.0006 |
| Our DFT code | r2scan+rvv10 | 500 | Hg6Xe12F36 | 19.670 | 15 | −176970.19966 | 2.2271 4.8442 | −0.764 | 0.0005 |
